# Surface energies, cleavage and equilibrium shape: CoRe6Au, polymorph F1 (part 2 of 2)

Calculated in a learned interatomic potential, except where DFT or a functional is named.

CoRe6Au is treated as an alloy, with no charges.

## Other orderings of this polymorph

```
  FREE ENERGIE OF THE ION-ELECTRON SYSTEM (eV)
  ---------------------------------------------------
  free  energy   TOTEN  =     -2297.78550869 eV

  energy  without entropy=    -2297.65299298  energy(sigma->0) =    -2297.71925083

 POSITION                                       TOTAL-FORCE (eV/Angst)
 -----------------------------------------------------------------------------------
      2.18565      2.05349      7.51597         0.000000      0.021831      0.037758
      0.00000      2.04249     10.45006         0.000000     -0.040764      0.014142
      2.18565      4.76020     12.00490        -0.000000      0.161174     -0.085371
      0.00000      4.76072     15.15345         0.000000     -0.161174      0.085371
      2.18565      7.47843     16.70829        -0.000000      0.040764     -0.014142
      0.00000      7.46744     19.64238         0.000000     -0.021831     -0.037758
      2.18565     10.35704      7.36843         0.000000      0.016356     -0.026320
      2.18565      4.68502      7.42663        -0.000000      0.020209      0.045502
      0.00000      9.07850      7.95945        -0.000000      0.014140      0.094346
      0.00000      0.71928      8.06817        -0.000000      0.004548     -0.005011
      0.00000      3.37313      8.12388        -0.000000     -0.001773     -0.019666
      0.00000      5.95786      8.02252         0.000000     -0.002251      0.021150
      2.18565      9.00826      9.52442         0.000000      0.013794      0.006659
      2.18565      0.69453      9.59902        -0.000000      0.054447     -0.067648
      2.18565      3.41880      9.67029         0.000000     -0.037634     -0.031721
      2.18565      6.01651      9.61905         0.000000     -0.039658      0.046991
      0.00000     10.32047     10.30515        -0.000000      0.063065     -0.003587
      0.00000      4.72802     10.40057        -0.000000     -0.003327      0.040033
      2.18565      2.09357     11.99487         0.000000     -0.074176      0.466461
      2.18565      7.42387     12.08165        -0.000000     -0.001125      0.209385
      0.00000      0.76513     12.75836         0.000000      0.119025      0.199936
      0.00000      3.40534     12.78329        -0.000000      0.090765      0.042981
      0.00000      6.09519     12.84472        -0.000000      0.049954      0.021106
      0.00000      8.76994     12.85009        -0.000000     -0.138978     -0.068111
      2.18565      0.75098     14.30826        -0.000000      0.138978      0.068111
      2.18565      3.42573     14.31363         0.000000     -0.049954     -0.021106
      2.18565      6.11559     14.37506        -0.000000     -0.090765     -0.042981
      2.18565      8.75579     14.39999        -0.000000     -0.119025     -0.199936
      0.00000      2.09705     15.07670         0.000000      0.001125     -0.209385
      0.00000      7.42736     15.16348        -0.000000      0.074176     -0.466461
      2.18565      4.79291     16.75778         0.000000      0.003327     -0.040033
      2.18565     10.16219     16.85320         0.000000     -0.063065      0.003587
      0.00000      3.50441     17.53930         0.000000      0.039658     -0.046991
      0.00000      6.10212     17.48806         0.000000      0.037634      0.031721
      0.00000      8.82639     17.55933         0.000000     -0.054447      0.067648
      0.00000      0.51266     17.63393         0.000000     -0.013794     -0.006659
      2.18565      3.56307     19.13583        -0.000000      0.002251     -0.021150
      2.18565      6.14779     19.03447         0.000000      0.001773      0.019666
      2.18565      8.80164     19.09018         0.000000     -0.004548      0.005011
      2.18565      0.44242     19.19890         0.000000     -0.014140     -0.094346
      0.00000      4.83591     19.73172         0.000000     -0.020209     -0.045502
      0.00000     10.12563     19.78992        -0.000000     -0.016356      0.026320
      2.18565      7.49680      7.23577        -0.000000      0.032110     -0.196025
      0.00000      7.53235     10.37751        -0.000000     -0.027277      0.020079
      2.18565     10.22907     12.01179         0.000000     -0.151077     -0.192679
      0.00000     10.25359     15.14656         0.000000      0.151077      0.192679
      2.18565      1.98857     16.78084        -0.000000      0.027277     -0.020079
      0.00000      2.02412     19.92258         0.000000     -0.032110      0.196025
 -----------------------------------------------------------------------------------
    total drift:                                0.000000      0.000523      0.000249
```

The whole job in r²SCAN+rVV10, with the crystal's run, took 66 minutes on a machine with 60 CPU cores. For each point the relaxation's driver returned the following. Its force is the largest on a free atom, after the crystal's are taken off.

| Point | Energy (eV) | Work added back (eV) | Largest force (eV/Å) | Surface energy (J/m²) | Expected further fall (J/m²) | Electronic cycles |
| --- | --- | --- | --- | --- | --- | --- |
| 1 | −2297.6241 | 0.0045 | 0.579 | 3.0774 | 0.0200 | 25 |
| 2 | −2297.7193 | 0.0057 | 0.189 | 3.0617 | 0.0015 | 17 |

At the lowest point, γ = (E_slab + W − N e_crystal)/2A = (−2297.7193 + (0.0057) − 48 × (−48.25057))/(2 × 47.92) = 0.19110 eV/Å², or 3.062 J/m². PET-MAD gave 3.181. The largest force on a held atom is 0.47 eV/Å. The relaxation ends here, since a further step is expected to gain under 0.004 J/m².

To test the thickness, the same cut is relaxed in PET-MAD with more repeats and a deeper skin of free atoms, in the cut's own symmetry. It returned:

| Atoms | Thickness (Å) | Energy (eV) | Crystal's energy per atom (eV) | γ (J/m²) |
| --- | --- | --- | --- | --- |
| 48 | 12.64 | −512.3779 | −11.070955 | 3.1811 |
| 64 | 17.37 | −689.5272 | −11.070955 | 3.1788 |
| 80 | 22.11 | −866.6702 | −11.070955 | 3.1775 |

Once relaxed it has Au, Re and Co outermost. The atom that moved most is Co 1, by 0.25 Å. The atoms are numbered in the order of VASP's output. In the table x and y lie in the face and z is the height above the slab's middle, all in Å. The move is from the atom's place in the crystal, and a positive outward move is away from the middle. Neighbours are counted out to the bonds' cutoffs.

| Atom | x | y | z | Move | Outward | Neighbours in the crystal, as cut and relaxed |
| --- | --- | --- | --- | --- | --- | --- |
| Co 1 | 2.186 | 2.053 | −6.063 | 0.246 | −0.246 | 12, 8, 8 |
| Co 2 | 0.000 | 2.042 | −3.129 | 0.032 | −0.031 | 12, 12, 12 |
| Co 3 | 2.186 | 4.760 | −1.574 | held |  | 12, 12, 12 |
| Co 4 | 0.000 | 4.761 | 1.574 | held |  | 12, 12, 12 |
| Co 5 | 2.186 | 7.478 | 3.129 | 0.032 | −0.031 | 12, 12, 12 |
| Co 6 | 0.000 | 7.467 | 6.063 | 0.246 | −0.246 | 12, 8, 8 |
| Re 7 | 2.186 | 10.357 | −6.211 | 0.111 | −0.108 | 12, 8, 8 |
| Re 8 | 2.186 | 4.685 | −6.153 | 0.082 | −0.080 | 12, 8, 8 |
| Re 9 | 0.000 | 9.079 | −5.620 | 0.096 | +0.064 | 12, 10, 10 |
| Re 10 | 0.000 | 0.719 | −5.511 | 0.039 | −0.020 | 12, 10, 10 |
| Re 11 | 0.000 | 3.373 | −5.455 | 0.014 | −0.014 | 12, 10, 10 |
| Re 12 | 0.000 | 5.958 | −5.557 | 0.130 | +0.093 | 12, 10, 10 |
| Re 13 | 2.186 | 9.008 | −4.055 | 0.051 | +0.049 | 12, 12, 12 |
| Re 14 | 2.186 | 0.695 | −3.980 | 0.023 | −0.020 | 12, 12, 12 |
| Re 15 | 2.186 | 3.419 | −3.909 | 0.038 | −0.030 | 12, 12, 12 |
| Re 16 | 2.186 | 6.017 | −3.960 | 0.050 | +0.046 | 12, 12, 12 |
| Re 17 | 0.000 | 10.320 | −3.274 | 0.041 | +0.037 | 12, 12, 12 |
| Re 18 | 0.000 | 4.728 | −3.179 | 0.035 | +0.028 | 12, 12, 12 |
| Re 19 | 2.186 | 2.094 | −1.584 | held |  | 12, 12, 12 |
| Re 20 | 2.186 | 7.424 | −1.498 | held |  | 12, 12, 12 |
| Re 21 | 0.000 | 0.765 | −0.821 | held |  | 12, 12, 12 |
| Re 22 | 0.000 | 3.405 | −0.796 | held |  | 12, 12, 12 |
| Re 23 | 0.000 | 6.095 | −0.734 | held |  | 12, 12, 12 |
| Re 24 | 0.000 | 8.770 | −0.729 | held |  | 12, 12, 12 |
| Re 25 | 2.186 | 0.751 | 0.729 | held |  | 12, 12, 12 |
| Re 26 | 2.186 | 3.426 | 0.734 | held |  | 12, 12, 12 |
| Re 27 | 2.186 | 6.116 | 0.796 | held |  | 12, 12, 12 |
| Re 28 | 2.186 | 8.756 | 0.821 | held |  | 12, 12, 12 |
| Re 29 | 0.000 | 2.097 | 1.498 | held |  | 12, 12, 12 |
| Re 30 | 0.000 | 7.427 | 1.584 | held |  | 12, 12, 12 |
| Re 31 | 2.186 | 4.793 | 3.179 | 0.035 | +0.028 | 12, 12, 12 |
| Re 32 | 2.186 | 10.162 | 3.274 | 0.041 | +0.037 | 12, 12, 12 |
| Re 33 | 0.000 | 3.504 | 3.960 | 0.050 | +0.046 | 12, 12, 12 |
| Re 34 | 0.000 | 6.102 | 3.909 | 0.038 | −0.030 | 12, 12, 12 |
| Re 35 | 0.000 | 8.826 | 3.980 | 0.023 | −0.020 | 12, 12, 12 |
| Re 36 | 0.000 | 0.513 | 4.055 | 0.051 | +0.049 | 12, 12, 12 |
| Re 37 | 2.186 | 3.563 | 5.557 | 0.130 | +0.093 | 12, 10, 10 |
| Re 38 | 2.186 | 6.148 | 5.455 | 0.014 | −0.014 | 12, 10, 10 |
| Re 39 | 2.186 | 8.802 | 5.511 | 0.040 | −0.020 | 12, 10, 10 |
| Re 40 | 2.186 | 0.442 | 5.620 | 0.096 | +0.064 | 12, 10, 10 |
| Re 41 | 0.000 | 4.836 | 6.153 | 0.082 | −0.080 | 12, 8, 8 |
| Re 42 | 0.000 | 10.126 | 6.211 | 0.111 | −0.108 | 12, 8, 8 |
| Au 43 | 2.186 | 7.497 | −6.343 | 0.043 | +0.041 | 12, 8, 8 |
| Au 44 | 0.000 | 7.532 | −3.202 | 0.034 | +0.034 | 12, 12, 12 |
| Au 45 | 2.186 | 10.229 | −1.567 | held |  | 12, 12, 12 |
| Au 46 | 0.000 | 10.254 | 1.567 | held |  | 12, 12, 12 |
| Au 47 | 2.186 | 1.989 | 3.202 | 0.034 | +0.034 | 12, 12, 12 |
| Au 48 | 0.000 | 2.024 | 6.343 | 0.043 | +0.041 | 12, 8, 8 |

These are the cut slab's bonds that have an atom within 2 Å of the outermost ones, with the same pairs of atoms after relaxing.

| Bond | Count | Mean and range as cut (Å) | Relaxed (Å) |
| --- | --- | --- | --- |
| Au–Re | 20 | 2.773 (2.73 to 2.83) | 2.809 (2.74 to 2.87) |
| Co–Re | 20 | 2.689 (2.66 to 2.73) | 2.623 (2.49 to 2.72) |
| Re–Re | 56 | 2.680 (2.64 to 2.96) | 2.654 (2.54 to 3.12) |

#### The (100) face of F1-1

The slab has 64 atoms in 4 repeats of the crystal, and as cut is 15.3 Å thick between its outermost atoms, with 14.5 Å of vacuum. Its surface cell is 5.461 by 9.505 Å at 90.0°, with an area of 51.90 Å², and its k-mesh is 6×4×1. The cut breaks 6 Co–Re bonds, 12 Re–Re bonds and 6 Au–Re bonds in each surface cell. For speed the projectors are applied in real space, here and in the crystal's run. A symmetry turns one side into the other, so the slab has no dipole. The 32 atoms nearest the middle are held.

The crystal itself is calculated first, in a cell with the same surface vectors and a 6×4×8 mesh, so that errors of the mesh cancel. VASP printed:

```
  FREE ENERGIE OF THE ION-ELECTRON SYSTEM (eV)
  ---------------------------------------------------
  free  energy   TOTEN  =      -772.01457685 eV

  energy  without entropy=     -771.98710043  energy(sigma->0) =     -772.00083864

 POSITION                                       TOTAL-FORCE (eV/Angst)
 -----------------------------------------------------------------------------------
      0.00000      0.78401      1.09283        -0.000000     -0.004713      0.000000
      2.73033      8.72077      3.27848        -0.000000      0.004713      0.000000
      0.00000      5.66501      1.09283         0.000000      0.004832     -0.000000
      4.12381      6.44938      3.27848         0.003197      0.003115     -0.000000
      1.33685      6.44938      3.27848        -0.003197      0.003115     -0.000000
      1.39348      3.05541      1.09283         0.003197     -0.003115      0.000000
      4.06718      3.05541      1.09283        -0.003197     -0.003115      0.000000
      2.73033      3.83977      3.27848         0.000000     -0.004832      0.000000
      2.73033      0.77854      1.09283         0.000000      0.000310     -0.000000
      1.39323      1.52320      3.27848         0.002526     -0.003906      0.000000
      4.06743      1.52320      3.27848        -0.002526     -0.003906     -0.000000
      4.12356      7.98158      1.09283         0.002526      0.003906     -0.000000
      1.33710      7.98158      1.09283        -0.002526      0.003906      0.000000
      0.00000      8.72625      3.27848         0.000000     -0.000310      0.000000
      2.73033      5.52256      1.09283        -0.000000      0.005921      0.000000
      0.00000      3.98222      3.27848        -0.000000     -0.005921      0.000000
 -----------------------------------------------------------------------------------
    total drift:                                0.000000     -0.001815      0.003111
```

Its 16 atoms have −772.0008 eV, or −48.25005 eV each, and its largest force is 0.006 eV/Å. Those leftover forces are taken off the slab's, and the work that they do is added back to its energy, so that only the face moves the atoms.

The slab's point 1:

```
       N       E                     dE             d eps       ncg     rms          rms(c)
DAV:   1    -0.307745098142E+04   -0.30775E+04   -0.53848E+01 24570   0.678E+01    0.176E+02
DAV:   2    -0.309846087105E+04   -0.21010E+02   -0.77990E+01 25665   0.189E+02    0.151E+02
DAV:   3    -0.312617789086E+04   -0.27717E+02   -0.17343E+02 25080   0.168E+02    0.149E+02
DAV:   4    -0.321168343249E+04   -0.85506E+02   -0.15883E+02 27135   0.959E+01    0.101E+02
DAV:   5    -0.318261682048E+04    0.29067E+02   -0.44593E+01 25545   0.908E+01    0.743E+01
DAV:   6    -0.313483102412E+04    0.47786E+02   -0.28024E+01 26640   0.680E+01    0.623E+01
DAV:   7    -0.309593476873E+04    0.38896E+02   -0.32773E+01 27240   0.538E+01    0.490E+01
DAV:   8    -0.306710640210E+04    0.28828E+02   -0.46065E+01 27495   0.121E+02    0.195E+01
DAV:   9    -0.307003392097E+04   -0.29275E+01   -0.33673E+01 27510   0.503E+01    0.360E+01
DAV:  10    -0.306884406460E+04    0.11899E+01   -0.13474E+01 27675   0.260E+01    0.187E+01
DAV:  11    -0.306922040358E+04   -0.37634E+00   -0.11538E+01 25995   0.384E+01    0.179E+01
DAV:  12    -0.306731945328E+04    0.19010E+01   -0.21091E+00 27030   0.205E+01    0.996E+00
DAV:  13    -0.306912628511E+04   -0.18068E+01   -0.37285E+00 25530   0.309E+01    0.182E+01
DAV:  14    -0.306720380208E+04    0.19225E+01   -0.20882E+00 26760   0.225E+01    0.736E+00
DAV:  15    -0.306740975325E+04   -0.20595E+00   -0.66313E-01 27570   0.748E+00    0.807E+00
DAV:  16    -0.306717491794E+04    0.23484E+00   -0.11108E+00 27345   0.122E+01    0.285E+00
DAV:  17    -0.306721259217E+04   -0.37674E-01   -0.34335E-01 27840   0.303E+00    0.218E+00
DAV:  18    -0.306722008861E+04   -0.74964E-02   -0.14675E-01 27615   0.358E+00    0.175E+00
DAV:  19    -0.306722244994E+04   -0.23613E-02   -0.98067E-02 28080   0.205E+00    0.110E+00
DAV:  20    -0.306723010198E+04   -0.76520E-02   -0.44030E-02 27870   0.785E-01    0.139E+00
DAV:  21    -0.306722508939E+04    0.50126E-02   -0.20974E-02 21975   0.127E+00    0.584E-01
DAV:  22    -0.306722687183E+04   -0.17824E-02   -0.86786E-03 22860   0.571E-01    0.485E-01
DAV:  23    -0.306722739189E+04   -0.52006E-03   -0.47507E-03 21195   0.264E-01    0.382E-01
DAV:  24    -0.306722764613E+04   -0.25423E-03   -0.26003E-03 19230   0.234E-01    0.289E-01
DAV:  25    -0.306722780906E+04   -0.16294E-03   -0.14565E-03 15495   0.145E-01    0.236E-01
DAV:  26    -0.306722792612E+04   -0.11706E-03   -0.20083E-03 16560   0.367E-01    0.162E-01
DAV:  27    -0.306722790340E+04    0.22724E-04   -0.89428E-04 16245   0.142E-01    0.702E-02
DAV:  28    -0.306722802426E+04   -0.12086E-03   -0.51115E-04 17520   0.100E-01    0.480E-02
DAV:  29    -0.306722808717E+04   -0.62911E-04   -0.26637E-04 13815   0.619E-02    0.462E-02
DAV:  30    -0.306722818850E+04   -0.10133E-03   -0.19127E-04 12060   0.852E-02    0.479E-02
DAV:  31    -0.306722829582E+04   -0.10732E-03   -0.15978E-04 11325   0.875E-02    0.124E-01
DAV:  32    -0.306722828608E+04    0.97385E-05   -0.90942E-05 11475   0.797E-02
   1 F= -.30672283E+04 E0= -.30671431E+04  d E =-.170337E+00

  FREE ENERGIE OF THE ION-ELECTRON SYSTEM (eV)
  ---------------------------------------------------
  free  energy   TOTEN  =     -3067.22828608 eV

  energy  without entropy=    -3067.05794916  energy(sigma->0) =    -3067.14311762

 POSITION                                       TOTAL-FORCE (eV/Angst)
 -----------------------------------------------------------------------------------
      0.00000      0.77270      7.42384        -0.000000     -0.007152     -0.009347
      2.73033      8.71563      9.47210         0.000000     -0.026399      0.266308
      0.00000      0.78401     11.63130         0.000000      0.007763     -0.117288
      2.73033      8.72077     13.81695         0.000000      0.035141     -0.014625
      0.00000      0.78401     16.00261        -0.000000     -0.035141      0.014625
      2.73033      8.72077     18.18826        -0.000000     -0.007763      0.117288
      0.00000      0.78915     20.34746        -0.000000      0.026399     -0.266308
      2.73033      8.73208     22.39572        -0.000000      0.007152      0.009347
      0.00000      5.74603      7.29451        -0.000000     -0.024583     -0.013543
      1.45323      3.01163      7.28920        -0.134699      0.068282     -0.064122
      4.00743      3.01163      7.28920         0.134699      0.068282     -0.064122
      2.73033      0.79943      7.37168        -0.000000     -0.101309     -0.023267
      4.13368      7.97215      7.37282         0.018482      0.079050     -0.015054
      1.32698      7.97215      7.37282        -0.018482      0.079050     -0.015054
      4.09714      6.41703      9.38875         0.126186      0.110640     -0.077167
      1.36352      6.41703      9.38875        -0.126186      0.110640     -0.077167
      2.73033      3.88482      9.35741         0.000000     -0.372138     -0.034041
      1.39185      1.53202      9.42967         0.224329      0.073340     -0.141718
      4.06881      1.53202      9.42967        -0.224329      0.073340     -0.141718
      0.00000      8.71922      9.44968        -0.000000     -0.098618     -0.120702
      0.00000      5.66501     11.63130         0.000000      0.076934      0.326938
      1.39348      3.05541     11.63130         0.148147      0.138119      0.400840
      4.06718      3.05541     11.63130        -0.148147      0.138119      0.400840
      2.73033      0.77854     11.63130         0.000000      0.035467      0.606263
      4.12356      7.98158     11.63130        -0.067781     -0.221559      0.531924
      1.33710      7.98158     11.63130         0.067781     -0.221559      0.531924
      4.12381      6.44938     13.81695         0.016902     -0.041533     -0.549406
      1.33685      6.44938     13.81695        -0.016902     -0.041533     -0.549406
      2.73033      3.83977     13.81695        -0.000000     -0.042705     -0.566518
      1.39323      1.52320     13.81695         0.033628      0.101400     -0.554446
      4.06743      1.52320     13.81695        -0.033628      0.101400     -0.554446
      0.00000      8.72625     13.81695         0.000000     -0.027634     -0.524383
      0.00000      5.66501     16.00261         0.000000      0.042705      0.566518
      1.39348      3.05541     16.00261         0.016902      0.041533      0.549406
      4.06718      3.05541     16.00261        -0.016902      0.041533      0.549406
      2.73033      0.77854     16.00261         0.000000      0.027634      0.524383
      4.12356      7.98158     16.00261         0.033628     -0.101400      0.554446
      1.33710      7.98158     16.00261        -0.033628     -0.101400      0.554446
      4.12381      6.44938     18.18826         0.148147     -0.138119     -0.400840
      1.33685      6.44938     18.18826        -0.148147     -0.138119     -0.400840
      2.73033      3.83977     18.18826        -0.000000     -0.076934     -0.326938
      1.39323      1.52320     18.18826        -0.067781      0.221559     -0.531924
      4.06743      1.52320     18.18826         0.067781      0.221559     -0.531924
      0.00000      8.72625     18.18826         0.000000     -0.035467     -0.606263
      0.00000      5.61996     20.46215        -0.000000      0.372138      0.034041
      1.36681      3.08775     20.43081         0.126186     -0.110640      0.077167
      4.09385      3.08775     20.43081        -0.126186     -0.110640      0.077167
      2.73033      0.78556     20.36988         0.000000      0.098618      0.120702
      4.12218      7.97276     20.38989         0.224329     -0.073340      0.141718
      1.33848      7.97276     20.38989        -0.224329     -0.073340      0.141718
      4.18356      6.49315     22.53036        -0.134699     -0.068282      0.064122
      1.27710      6.49315     22.53036         0.134699     -0.068282      0.064122
      2.73033      3.75876     22.52505         0.000000      0.024583      0.013543
      1.40335      1.53263     22.44674         0.018482     -0.079050      0.015054
      4.05731      1.53263     22.44674        -0.018482     -0.079050      0.015054
      0.00000      8.70536     22.44789         0.000000      0.101309      0.023267
      2.73033      5.53194      7.06596        -0.000000     -0.076131     -0.134298
      0.00000      3.97609      9.43988        -0.000000      0.116707      0.065426
      2.73033      5.52256     11.63130         0.000000     -0.063395     -0.107124
      0.00000      3.98222     13.81695         0.000000      0.005104     -0.019499
      2.73033      5.52256     16.00261        -0.000000     -0.005104      0.019499
      0.00000      3.98222     18.18826         0.000000      0.063395      0.107124
      2.73033      5.52869     20.37968         0.000000     -0.116707     -0.065426
      0.00000      3.97284     22.75360         0.000000      0.076131      0.134298
 -----------------------------------------------------------------------------------
    total drift:                                0.000000      0.000000      0.000000
```

The slab's point 2, which is its lowest:

```
       N       E                     dE             d eps       ncg     rms          rms(c)
DAV:   1    -0.306518446065E+04   -0.30652E+04   -0.84185E+01 22920   0.716E+01    0.437E+00
DAV:   2    -0.306717226769E+04   -0.19878E+01   -0.15814E+01 27930   0.123E+01    0.234E+00
DAV:   3    -0.306725561911E+04   -0.83351E-01   -0.78245E-01 27975   0.591E+00    0.164E+00
DAV:   4    -0.306726423665E+04   -0.86175E-02   -0.12618E-01 28035   0.357E+00    0.123E+00
DAV:   5    -0.306726515730E+04   -0.92064E-03   -0.34832E-02 27870   0.170E+00    0.101E+00
DAV:   6    -0.306726864069E+04   -0.34834E-02   -0.24178E-02 28050   0.170E+00    0.105E+00
DAV:   7    -0.306726744657E+04    0.11941E-02   -0.21169E-02 27810   0.176E+00    0.588E-01
DAV:   8    -0.306726779868E+04   -0.35212E-03   -0.91322E-03 28050   0.938E-01    0.275E-01
DAV:   9    -0.306726792226E+04   -0.12358E-03   -0.29416E-03 27495   0.529E-01    0.260E-01
DAV:  10    -0.306726777188E+04    0.15039E-03   -0.15033E-03 25785   0.435E-01    0.193E-01
DAV:  11    -0.306726764696E+04    0.12492E-03   -0.17790E-03 27345   0.262E-01    0.872E-02
DAV:  12    -0.306726776857E+04   -0.12162E-03   -0.71425E-04 21360   0.156E-01    0.631E-02
DAV:  13    -0.306726779671E+04   -0.28136E-04   -0.29645E-04 16215   0.144E-01    0.588E-02
DAV:  14    -0.306726778915E+04    0.75639E-05   -0.15067E-04 13680   0.132E-01
   1 F= -.30672678E+04 E0= -.30671834E+04  d E =-.168715E+00

  FREE ENERGIE OF THE ION-ELECTRON SYSTEM (eV)
  ---------------------------------------------------
  free  energy   TOTEN  =     -3067.26778915 eV

  energy  without entropy=    -3067.09907399  energy(sigma->0) =    -3067.18343157

 POSITION                                       TOTAL-FORCE (eV/Angst)
 -----------------------------------------------------------------------------------
      0.00000      0.77570      7.41781        -0.000000     -0.008302      0.023433
      2.73033      8.71813      9.48891        -0.000000      0.003837      0.081266
      0.00000      0.78401     11.63130        -0.000000      0.024619     -0.197801
      2.73033      8.72077     13.81695        -0.000000      0.033975     -0.013793
      0.00000      0.78401     16.00261        -0.000000     -0.033975      0.013793
      2.73033      8.72077     18.18826        -0.000000     -0.024619      0.197801
      0.00000      0.78665     20.33065        -0.000000     -0.003837     -0.081266
      2.73033      8.72909     22.40175        -0.000000      0.008302     -0.023433
      0.00000      5.75050      7.28546        -0.000000     -0.002333      0.010551
      1.44276      3.01732      7.27649         0.036609      0.006277      0.017217
      4.01790      3.01732      7.27649        -0.036609      0.006277      0.017217
      2.73033      0.80077      7.35878        -0.000000      0.015063      0.017829
      4.13330      7.98009      7.36597         0.038637     -0.010244      0.005967
      1.32736      7.98009      7.36597        -0.038637     -0.010244      0.005967
      4.10121      6.42699      9.37894         0.003948     -0.016821     -0.002505
      1.35945      6.42699      9.37894        -0.003948     -0.016821     -0.002505
      2.73033      3.86772      9.34752        -0.000000      0.000897     -0.010038
      1.40182      1.53822      9.41648        -0.055763     -0.024142     -0.017569
      4.05884      1.53822      9.41648         0.055763     -0.024142     -0.017569
      0.00000      8.71689      9.44351        -0.000000      0.046175     -0.062765
      0.00000      5.66501     11.63130        -0.000000      0.136320      0.303449
      1.39348      3.05541     11.63130         0.154515      0.114211      0.362819
      4.06718      3.05541     11.63130        -0.154515      0.114211      0.362819
      2.73033      0.77854     11.63130        -0.000000      0.100164      0.567026
      4.12356      7.98158     11.63130        -0.026309     -0.233066      0.520579
      1.33710      7.98158     11.63130         0.026309     -0.233066      0.520579
      4.12381      6.44938     13.81695         0.020399     -0.049442     -0.571082
      1.33685      6.44938     13.81695        -0.020399     -0.049442     -0.571082
      2.73033      3.83977     13.81695        -0.000000     -0.042803     -0.596164
      1.39323      1.52320     13.81695         0.029572      0.100140     -0.572493
      4.06743      1.52320     13.81695        -0.029572      0.100140     -0.572493
      0.00000      8.72625     13.81695        -0.000000     -0.020758     -0.533911
      0.00000      5.66501     16.00261        -0.000000      0.042803      0.596164
      1.39348      3.05541     16.00261         0.020399      0.049442      0.571082
      4.06718      3.05541     16.00261        -0.020399      0.049442      0.571082
      2.73033      0.77854     16.00261        -0.000000      0.020758      0.533911
      4.12356      7.98158     16.00261         0.029572     -0.100140      0.572493
      1.33710      7.98158     16.00261        -0.029572     -0.100140      0.572493
      4.12381      6.44938     18.18826         0.154515     -0.114211     -0.362819
      1.33685      6.44938     18.18826        -0.154515     -0.114211     -0.362819
      2.73033      3.83977     18.18826        -0.000000     -0.136320     -0.303449
      1.39323      1.52320     18.18826        -0.026309      0.233066     -0.520579
      4.06743      1.52320     18.18826         0.026309      0.233066     -0.520579
      0.00000      8.72625     18.18826        -0.000000     -0.100164     -0.567026
      0.00000      5.63707     20.47204        -0.000000     -0.000897      0.010038
      1.37088      3.07779     20.44062         0.003948      0.016821      0.002505
      4.08978      3.07779     20.44062        -0.003948      0.016821      0.002505
      2.73033      0.78789     20.37605        -0.000000     -0.046175      0.062765
      4.13215      7.96656     20.40308        -0.055763      0.024142      0.017569
      1.32851      7.96656     20.40308         0.055763      0.024142      0.017569
      4.17310      6.48747     22.54307         0.036609     -0.006277     -0.017217
      1.28757      6.48747     22.54307        -0.036609     -0.006277     -0.017217
      2.73033      3.75428     22.53410        -0.000000      0.002333     -0.010551
      1.40297      1.52469     22.45359         0.038637      0.010244     -0.005967
      4.05770      1.52469     22.45359        -0.038637      0.010244     -0.005967
      0.00000      8.70402     22.46078        -0.000000     -0.015063     -0.017829
      2.73033      5.52543      7.04787        -0.000000      0.002545     -0.004585
      0.00000      3.98774      9.44010        -0.000000     -0.020332     -0.003310
      2.73033      5.52256     11.63130        -0.000000     -0.073638     -0.265566
      0.00000      3.98222     13.81695        -0.000000      0.002180     -0.022513
      2.73033      5.52256     16.00261        -0.000000     -0.002180      0.022513
      0.00000      3.98222     18.18826        -0.000000      0.073638      0.265566
      2.73033      5.51705     20.37946        -0.000000      0.020332      0.003310
      0.00000      3.97935     22.77169        -0.000000     -0.002545      0.004585
 -----------------------------------------------------------------------------------
    total drift:                                0.000000      0.000000      0.000000
```

The whole job in r²SCAN+rVV10, with the crystal's run, took 106 minutes on a machine with 60 CPU cores. For each point the relaxation's driver returned the following. Its force is the largest on a free atom, after the crystal's are taken off.

| Point | Energy (eV) | Work added back (eV) | Largest force (eV/Å) | Surface energy (J/m²) | Expected further fall (J/m²) | Electronic cycles |
| --- | --- | --- | --- | --- | --- | --- |
| 1 | −3067.1431 | 0.0009 | 0.369 | 3.2198 | 0.0057 | 32 |
| 2 | −3067.1834 | 0.0010 | 0.081 | 3.2136 | 0.0003 | 14 |

At the lowest point, γ = (E_slab + W − N e_crystal)/2A = (−3067.1834 + (0.0010) − 64 × (−48.25005))/(2 × 51.90) = 0.20058 eV/Å², or 3.214 J/m². PET-MAD gave 3.374. The largest force on a held atom is 0.60 eV/Å. The relaxation ends here, since a further step is expected to gain under 0.004 J/m².

To test the thickness, the same cut is relaxed in PET-MAD with more repeats and a deeper skin of free atoms, in the cut's own symmetry. It returned:

| Atoms | Thickness (Å) | Energy (eV) | Crystal's energy per atom (eV) | γ (J/m²) |
| --- | --- | --- | --- | --- |
| 64 | 15.30 | −686.7533 | −11.072066 | 3.3738 |
| 80 | 19.67 | −863.9064 | −11.072066 | 3.3738 |
| 96 | 24.04 | −1041.0755 | −11.072066 | 3.3713 |

Once relaxed it has Au, Re and Co outermost. The atom that moved most is Au 57, by 0.21 Å. The atoms are numbered in the order of VASP's output. In the table x and y lie in the face and z is the height above the slab's middle, all in Å. The move is from the atom's place in the crystal, and a positive outward move is away from the middle. Neighbours are counted out to the bonds' cutoffs.

| Atom | x | y | z | Move | Outward | Neighbours in the crystal, as cut and relaxed |
| --- | --- | --- | --- | --- | --- | --- |
| Co 1 | 0.000 | 0.776 | −7.492 | 0.158 | −0.158 | 12, 9, 9 |
| Co 2 | 2.730 | 8.718 | −5.421 | 0.043 | −0.043 | 12, 12, 12 |
| Co 3 | 0.000 | 0.784 | −3.278 | held |  | 12, 12, 12 |
| Co 4 | 2.730 | 8.721 | −1.093 | held |  | 12, 12, 12 |
| Co 5 | 0.000 | 0.784 | 1.093 | held |  | 12, 12, 12 |
| Co 6 | 2.730 | 8.721 | 3.278 | held |  | 12, 12, 12 |
| Co 7 | 0.000 | 0.787 | 5.421 | 0.043 | −0.043 | 12, 12, 12 |
| Co 8 | 2.730 | 8.729 | 7.492 | 0.158 | −0.158 | 12, 9, 9 |
| Re 9 | 0.000 | 5.750 | −7.624 | 0.089 | −0.025 | 12, 9, 9 |
| Re 10 | 1.443 | 3.017 | −7.633 | 0.064 | −0.016 | 12, 9, 9 |
| Re 11 | 4.018 | 3.017 | −7.633 | 0.064 | −0.016 | 12, 9, 9 |
| Re 12 | 2.730 | 0.801 | −7.551 | 0.101 | −0.099 | 12, 9, 9 |
| Re 13 | 4.133 | 7.980 | −7.544 | 0.106 | −0.106 | 12, 9, 9 |
| Re 14 | 1.327 | 7.980 | −7.544 | 0.106 | −0.106 | 12, 9, 9 |
| Re 15 | 4.101 | 6.427 | −5.531 | 0.074 | +0.067 | 12, 12, 12 |
| Re 16 | 1.359 | 6.427 | −5.531 | 0.074 | +0.067 | 12, 12, 12 |
| Re 17 | 2.730 | 3.868 | −5.562 | 0.102 | +0.098 | 12, 12, 12 |
| Re 18 | 1.402 | 1.538 | −5.493 | 0.034 | +0.029 | 12, 12, 12 |
| Re 19 | 4.059 | 1.538 | −5.493 | 0.034 | +0.029 | 12, 12, 12 |
| Re 20 | 0.000 | 8.717 | −5.466 | 0.010 | +0.002 | 12, 12, 12 |
| Re 21 | 0.000 | 5.665 | −3.278 | held |  | 12, 12, 12 |
| Re 22 | 1.393 | 3.055 | −3.278 | held |  | 12, 12, 12 |
| Re 23 | 4.067 | 3.055 | −3.278 | held |  | 12, 12, 12 |
| Re 24 | 2.730 | 0.779 | −3.278 | held |  | 12, 12, 12 |
| Re 25 | 4.124 | 7.982 | −3.278 | held |  | 12, 12, 12 |
| Re 26 | 1.337 | 7.982 | −3.278 | held |  | 12, 12, 12 |
| Re 27 | 4.124 | 6.449 | −1.093 | held |  | 12, 12, 12 |
| Re 28 | 1.337 | 6.449 | −1.093 | held |  | 12, 12, 12 |
| Re 29 | 2.730 | 3.840 | −1.093 | held |  | 12, 12, 12 |
| Re 30 | 1.393 | 1.523 | −1.093 | held |  | 12, 12, 12 |
| Re 31 | 4.067 | 1.523 | −1.093 | held |  | 12, 12, 12 |
| Re 32 | 0.000 | 8.726 | −1.093 | held |  | 12, 12, 12 |
| Re 33 | 0.000 | 5.665 | 1.093 | held |  | 12, 12, 12 |
| Re 34 | 1.393 | 3.055 | 1.093 | held |  | 12, 12, 12 |
| Re 35 | 4.067 | 3.055 | 1.093 | held |  | 12, 12, 12 |
| Re 36 | 2.730 | 0.779 | 1.093 | held |  | 12, 12, 12 |
| Re 37 | 4.124 | 7.982 | 1.093 | held |  | 12, 12, 12 |
| Re 38 | 1.337 | 7.982 | 1.093 | held |  | 12, 12, 12 |
| Re 39 | 4.124 | 6.449 | 3.278 | held |  | 12, 12, 12 |
| Re 40 | 1.337 | 6.449 | 3.278 | held |  | 12, 12, 12 |
| Re 41 | 2.730 | 3.840 | 3.278 | held |  | 12, 12, 12 |
| Re 42 | 1.393 | 1.523 | 3.278 | held |  | 12, 12, 12 |
| Re 43 | 4.067 | 1.523 | 3.278 | held |  | 12, 12, 12 |
| Re 44 | 0.000 | 8.726 | 3.278 | held |  | 12, 12, 12 |
| Re 45 | 0.000 | 5.637 | 5.562 | 0.102 | +0.098 | 12, 12, 12 |
| Re 46 | 1.371 | 3.078 | 5.531 | 0.074 | +0.067 | 12, 12, 12 |
| Re 47 | 4.090 | 3.078 | 5.531 | 0.074 | +0.067 | 12, 12, 12 |
| Re 48 | 2.730 | 0.788 | 5.466 | 0.010 | +0.002 | 12, 12, 12 |
| Re 49 | 4.132 | 7.967 | 5.493 | 0.034 | +0.029 | 12, 12, 12 |
| Re 50 | 1.329 | 7.967 | 5.493 | 0.034 | +0.029 | 12, 12, 12 |
| Re 51 | 4.173 | 6.487 | 7.633 | 0.064 | −0.016 | 12, 9, 9 |
| Re 52 | 1.288 | 6.487 | 7.633 | 0.064 | −0.016 | 12, 9, 9 |
| Re 53 | 2.730 | 3.754 | 7.624 | 0.089 | −0.025 | 12, 9, 9 |
| Re 54 | 1.403 | 1.525 | 7.544 | 0.106 | −0.106 | 12, 9, 9 |
| Re 55 | 4.058 | 1.525 | 7.544 | 0.106 | −0.106 | 12, 9, 9 |
| Re 56 | 0.000 | 8.704 | 7.551 | 0.101 | −0.099 | 12, 9, 9 |
| Au 57 | 2.730 | 5.525 | −7.862 | 0.212 | +0.212 | 12, 9, 9 |
| Au 58 | 0.000 | 3.988 | −5.470 | 0.008 | +0.006 | 12, 12, 12 |
| Au 59 | 2.730 | 5.523 | −3.278 | held |  | 12, 12, 12 |
| Au 60 | 0.000 | 3.982 | −1.093 | held |  | 12, 12, 12 |
| Au 61 | 2.730 | 5.523 | 1.093 | held |  | 12, 12, 12 |
| Au 62 | 0.000 | 3.982 | 3.278 | held |  | 12, 12, 12 |
| Au 63 | 2.730 | 5.517 | 5.470 | 0.008 | +0.006 | 12, 12, 12 |
| Au 64 | 0.000 | 3.979 | 7.862 | 0.212 | +0.212 | 12, 9, 9 |

These are the cut slab's bonds that have an atom within 2 Å of the outermost ones, with the same pairs of atoms after relaxing.

| Bond | Count | Mean and range as cut (Å) | Relaxed (Å) |
| --- | --- | --- | --- |
| Au–Re | 24 | 2.772 (2.73 to 2.83) | 2.810 (2.75 to 2.85) |
| Co–Re | 24 | 2.690 (2.66 to 2.73) | 2.645 (2.56 to 2.73) |
| Re–Re | 48 | 2.705 (2.64 to 2.96) | 2.656 (2.54 to 3.09) |

## Result

No slab of F1-5 was finished in DFT. In PET-MAD the lowest face is (001) at 2.95 J/m². Its cut breaks 24 Au–Re bonds, 8 Co–Re bonds and 16 Re–Re bonds in each surface cell. Making two such faces takes 2γ = 5.91 J/m², or 369 meV/Å². In PET-MAD the 10 faces run from 2.95 to 3.94 J/m².

By PET-MAD's energies the equilibrium crystal has the most area on (001) (25% of its area), (1 −1 0) (19%) and (0 1 −1) (12%), with a mean of 3.48 J/m².

## Limits

The faces are clean, in vacuum and at 0 K, and have the crystal's own composition. A rearrangement that one shake missed, a reconstruction in a larger cell, another termination or adsorbed molecules could lower them. F1-41, which stands for 15% of the weight at 300 K, has no slab in DFT. (001) has no DFT value, since its run didn't finish. PET-MAD's values have no error bar. Spin–orbit coupling is left out, though it is strong in Re and Au.

## Warnings and later runs

These are from the report's output for this calculation, and apply here too.

Each slab's middle was held, which the ± on γ leaves out. By DFT's forces and PET-MAD's stiffness, relaxing every atom would lower γ by more than its ±: by roughly 0.029 J/m² (1%) on (100) in F1-1.

Further known sources of error: the slab's atoms that were held still.
